# Tests for magnetic moments: Be2VBr8

The nominal charges in Be2VBr8 are Be +2, V +4 and Br -1.

Our DFT code, spin-polarised r²SCAN+U with U in eV of V 4.67, polymorph S154, seeded moments: free atoms (some lines and columns)
Crystal: 22 atoms, lattice volume = 661.644 Å³
Starting moments: Σ|m| = 2 μB on 2 of 22 sites
SCF iter   1: F=-50885.014596 eV  dr2=3.04e1  M=2.000 μB ∫|m|=4.324 μB
SCF iter   2: F=-50902.743563 eV  dr2=7.93e0  M=2.000 μB ∫|m|=3.683 μB
SCF iter  13: F=-50908.483033 eV  dr2=4.57e-3  M=2.000 μB ∫|m|=5.263 μB
SCF iter  24: F=-50908.519777 eV  dr2=6.62e-6  M=2.000 μB ∫|m|=4.997 μB
SCF converged after 24 iterations
Magnetization: 2.0000 μB (74.0000 up, 72.0000 down)
Absolute magnetization: 4.9901 μB (∫|ρ↑−ρ↓|, with the PAW one-centre terms)
E sigma→0 (E₀):  -50908.516864 eV

Our DFT code, spin-polarised r²SCAN+U with U in eV of V 4.67, polymorph S154, seeded moments: nominal charges (some lines and columns)
Crystal: 22 atoms, lattice volume = 661.644 Å³
Starting moments: Σ|m| = 1.9 μB on 2 of 22 sites
SCF iter   1: dr2=7.59e0  M=2.000 μB ∫|m|=2.686 μB
SCF iter   2: dr2=3.00e0  M=2.000 μB ∫|m|=2.666 μB
SCF iter  11: F=-50908.412116 eV  dr2=4.87e-2  M=2.000 μB ∫|m|=3.019 μB
SCF iter  20: F=-50908.515206 eV  dr2=3.49e-6  M=2.000 μB ∫|m|=4.294 μB
SCF converged after 20 iterations
Magnetization: 2.0000 μB (74.0000 up, 72.0000 down)
Absolute magnetization: 4.2876 μB (∫|ρ↑−ρ↓|, with the PAW one-centre terms)
E sigma→0 (E₀):  -50908.515206 eV

Our DFT code, spin-polarised r²SCAN+U with U in eV of V 4.67, polymorph S154, seeded moments: last state (some lines and columns)
Crystal: 22 atoms, lattice volume = 661.644 Å³
Starting moments: Σ|m| = 2.93 μB on 2 of 22 sites
SCF iter   1: dr2=2.68e1  M=2.000 μB ∫|m|=4.719 μB
SCF iter   2: dr2=8.13e0  M=2.000 μB ∫|m|=3.552 μB
SCF iter  11: F=-50908.513192 eV  dr2=3.27e-5  M=2.000 μB ∫|m|=4.125 μB
SCF iter  21: F=-50908.515233 eV  dr2=9.88e-7  M=2.000 μB ∫|m|=4.288 μB
SCF converged after 21 iterations
Magnetization: 2.0000 μB (74.0000 up, 72.0000 down)
Absolute magnetization: 4.2817 μB (∫|ρ↑−ρ↓|, with the PAW one-centre terms)
E sigma→0 (E₀):  -50908.515233 eV

Our DFT code, spin-polarised r²SCAN+U with U in eV of V 4.14, polymorph S38, seeded moments: free atoms (some lines and columns)
Crystal: 22 atoms, lattice volume = 662.449 Å³
Starting moments: Σ|m| = 2 μB on 2 of 22 sites
SCF iter   1: F=-50746.605031 eV  dr2=1.85e2  M=4.226 μB ∫|m|=4.987 μB
SCF iter   2: F=-50902.474137 eV  dr2=1.31e1  M=4.000 μB ∫|m|=4.492 μB
SCF iter  17: F=-50911.508452 eV  dr2=1.88e-5  M=4.000 μB ∫|m|=4.900 μB
SCF iter  32: F=-50911.512259 eV  dr2=1.99e-7  M=4.000 μB ∫|m|=4.888 μB
SCF converged after 32 iterations
Magnetization: 4.0000 μB (75.0000 up, 71.0000 down)
Absolute magnetization: 4.8768 μB (∫|ρ↑−ρ↓|, with the PAW one-centre terms)
E sigma→0 (E₀):  -50911.512259 eV

Our DFT code, spin-polarised r²SCAN+U with U in eV of V 4.14, polymorph S38, seeded moments: nominal charges (some lines and columns)
Crystal: 22 atoms, lattice volume = 662.449 Å³
Starting moments: Σ|m| = 1.9 μB on 2 of 22 sites
SCF iter   1: dr2=6.39e1  M=5.718 μB ∫|m|=6.281 μB
SCF iter   2: dr2=6.42e0  M=4.000 μB ∫|m|=4.400 μB
SCF iter  11: F=-50911.347838 eV  dr2=2.62e-1  M=4.000 μB ∫|m|=4.725 μB
SCF iter  21: F=-50911.566869 eV  dr2=2.42e-6  M=4.000 μB ∫|m|=4.923 μB
SCF converged after 21 iterations
Magnetization: 4.0000 μB (75.0000 up, 71.0000 down)
Absolute magnetization: 4.9146 μB (∫|ρ↑−ρ↓|, with the PAW one-centre terms)
E sigma→0 (E₀):  -50911.566869 eV

Our DFT code, spin-polarised r²SCAN+U with U in eV of V 4.14, polymorph S38, seeded moments: last state (some lines and columns)
Crystal: 22 atoms, lattice volume = 662.449 Å³
Starting moments: Σ|m| = 4.3 μB on 2 of 22 sites
SCF iter   1: dr2=1.48e2  M=8.000 μB ∫|m|=8.190 μB
SCF iter   2: dr2=9.90e0  M=4.000 μB ∫|m|=4.772 μB
SCF iter   8: dr2=1.52e-3  M=4.000 μB ∫|m|=5.006 μB
SCF iter  15: F=-50911.566241 eV  dr2=1.13e-6  M=4.000 μB ∫|m|=4.940 μB
SCF converged after 15 iterations
Magnetization: 4.0000 μB (75.0000 up, 71.0000 down)
Absolute magnetization: 4.9318 μB (∫|ρ↑−ρ↓|, with the PAW one-centre terms)
E sigma→0 (E₀):  -50911.566241 eV

Our DFT code, spin-polarised r²SCAN+U with U in eV of V 4.93, polymorph S1, seeded moments: free atoms (some lines and columns)
Crystal: 22 atoms, lattice volume = 587.961 Å³
Starting moments: Σ|m| = 2.2 μB on 4 of 22 sites
SCF iter   1: F=-50884.422368 eV  dr2=2.96e1  M=2.053 μB ∫|m|=5.256 μB
SCF iter   2: F=-50901.661797 eV  dr2=9.46e0  M=2.000 μB ∫|m|=3.607 μB
SCF iter   7: F=-50908.152223 eV  dr2=2.65e-2  M=2.000 μB ∫|m|=5.458 μB
SCF iter  13: F=-50908.633302 eV  dr2=4.00e-6  M=2.000 μB ∫|m|=6.583 μB
SCF converged after 13 iterations
Magnetization: 2.0000 μB (74.0000 up, 72.0000 down)
Absolute magnetization: 6.5723 μB (∫|ρ↑−ρ↓|, with the PAW one-centre terms)
E sigma→0 (E₀):  -50908.624111 eV

Our DFT code, spin-polarised r²SCAN+U with U in eV of V 4.93, polymorph S1, seeded moments: nominal charges (some lines and columns)
Crystal: 22 atoms, lattice volume = 587.961 Å³
Starting moments: Σ|m| = 2.1 μB on 4 of 22 sites
SCF iter   1: dr2=5.74e0  M=2.000 μB ∫|m|=2.764 μB
SCF iter   2: dr2=2.63e0  M=2.000 μB ∫|m|=2.802 μB
SCF iter  43: F=-50908.203933 eV  dr2=2.75e-5  M=2.000 μB ∫|m|=4.882 μB
SCF iter  85: F=-50908.204943 eV  dr2=5.26e-6  M=2.000 μB ∫|m|=5.021 μB
SCF converged after 85 iterations
Magnetization: 2.0000 μB (74.0000 up, 72.0000 down)
Absolute magnetization: 5.0120 μB (∫|ρ↑−ρ↓|, with the PAW one-centre terms)
E sigma→0 (E₀):  -50908.204943 eV

Our DFT code, spin-polarised r²SCAN+U with U in eV of V 4.93, polymorph S1, seeded moments: last state (some lines and columns)
Crystal: 22 atoms, lattice volume = 587.961 Å³
Starting moments: Σ|m| = 3.5 μB on 4 of 22 sites
SCF iter   1: dr2=2.54e1  M=2.088 μB ∫|m|=5.970 μB
SCF iter   2: dr2=5.16e0  M=2.000 μB ∫|m|=4.432 μB
SCF iter  35: F=-50908.265273 eV  dr2=8.15e-5  M=2.000 μB ∫|m|=5.038 μB
SCF iter  68: F=-50908.278283 eV  dr2=4.72e-6  M=2.000 μB ∫|m|=5.220 μB
SCF converged after 68 iterations
Magnetization: 2.0000 μB (74.0000 up, 72.0000 down)
Absolute magnetization: 5.2108 μB (∫|ρ↑−ρ↓|, with the PAW one-centre terms)
E sigma→0 (E₀):  -50908.278213 eV

Our DFT code, spin-polarised r²SCAN+U with U in eV of V 4.94, polymorph S2, seeded moments: free atoms (some lines and columns)
Crystal: 44 atoms, lattice volume = 1177.254 Å³
Starting moments: Σ|m| = 4.42 μB on 8 of 44 sites
SCF iter   1: F=-101769.075539 eV  dr2=5.89e1  M=4.077 μB ∫|m|=10.513 μB
SCF iter   2: F=-101809.859108 eV  dr2=1.07e1  M=4.000 μB ∫|m|=8.104 μB
SCF iter   7: F=-101816.262829 eV  dr2=4.73e-2  M=4.000 μB ∫|m|=11.007 μB
SCF iter  13: F=-101817.248111 eV  dr2=7.31e-6  M=4.000 μB ∫|m|=13.286 μB
SCF converged after 13 iterations
Magnetization: 4.0000 μB (148.0000 up, 144.0000 down)
Absolute magnetization: 13.2631 μB (∫|ρ↑−ρ↓|, with the PAW one-centre terms)
E sigma→0 (E₀):  -101817.236959 eV

Our DFT code, spin-polarised r²SCAN+U with U in eV of V 4.94, polymorph S2, seeded moments: nominal charges (some lines and columns)
Crystal: 44 atoms, lattice volume = 1177.254 Å³
Starting moments: Σ|m| = 4.22 μB on 8 of 44 sites
SCF iter   1: dr2=1.14e1  M=4.000 μB ∫|m|=5.522 μB
SCF iter   2: dr2=5.60e0  M=4.000 μB ∫|m|=5.599 μB
SCF iter  12: F=-101816.487018 eV  dr2=4.62e-3  M=4.000 μB ∫|m|=9.844 μB
SCF iter  22: F=-101816.892302 eV  dr2=1.90e-6  M=4.000 μB ∫|m|=11.794 μB
SCF converged after 22 iterations
Magnetization: 4.0000 μB (148.0000 up, 144.0000 down)
Absolute magnetization: 11.7729 μB (∫|ρ↑−ρ↓|, with the PAW one-centre terms)
E sigma→0 (E₀):  -101816.885056 eV

Our DFT code, spin-polarised r²SCAN+U with U in eV of V 4.94, polymorph S2, seeded moments: last state (some lines and columns)
Crystal: 44 atoms, lattice volume = 1177.254 Å³
Starting moments: Σ|m| = 6.98 μB on 8 of 44 sites
SCF iter   1: dr2=5.06e1  M=4.185 μB ∫|m|=11.888 μB
SCF iter   2: dr2=1.02e1  M=4.000 μB ∫|m|=8.859 μB
SCF iter  24: F=-101816.516845 eV  dr2=6.32e-5  M=4.000 μB ∫|m|=10.193 μB
SCF iter  47: F=-101816.524634 eV  dr2=4.46e-6  M=4.000 μB ∫|m|=10.305 μB
SCF converged after 47 iterations
Magnetization: 4.0000 μB (148.0000 up, 144.0000 down)
Absolute magnetization: 10.2856 μB (∫|ρ↑−ρ↓|, with the PAW one-centre terms)
E sigma→0 (E₀):  -101816.524552 eV

Our DFT code, spin-polarised r²SCAN+U with U in eV of V 4.93, polymorph S3, seeded moments: free atoms (some lines and columns)
Crystal: 44 atoms, lattice volume = 1178.077 Å³
Starting moments: Σ|m| = 4.41 μB on 8 of 44 sites
SCF iter   1: F=-101768.809864 eV  dr2=5.93e1  M=4.079 μB ∫|m|=10.504 μB
SCF iter   2: F=-101809.895733 eV  dr2=1.07e1  M=4.000 μB ∫|m|=8.104 μB
SCF iter   8: F=-101817.061382 eV  dr2=1.96e-1  M=4.000 μB ∫|m|=12.915 μB
SCF iter  14: F=-101817.258518 eV  dr2=1.09e-5  M=4.000 μB ∫|m|=13.280 μB
SCF converged after 14 iterations
Magnetization: 4.0000 μB (148.0000 up, 144.0000 down)
Absolute magnetization: 13.2573 μB (∫|ρ↑−ρ↓|, with the PAW one-centre terms)
E sigma→0 (E₀):  -101817.247970 eV

Our DFT code, spin-polarised r²SCAN+U with U in eV of V 4.93, polymorph S3, seeded moments: nominal charges (some lines and columns)
Crystal: 44 atoms, lattice volume = 1178.077 Å³
Starting moments: Σ|m| = 4.21 μB on 8 of 44 sites
SCF iter   1: dr2=1.15e1  M=4.000 μB ∫|m|=5.532 μB
SCF iter   2: dr2=5.60e0  M=4.000 μB ∫|m|=5.602 μB
SCF iter  13: F=-101816.534892 eV  dr2=1.70e-3  M=4.000 μB ∫|m|=10.177 μB
SCF iter  24: F=-101817.258520 eV  dr2=8.24e-7  M=4.000 μB ∫|m|=13.283 μB
SCF converged after 24 iterations
Magnetization: 4.0000 μB (148.0000 up, 144.0000 down)
Absolute magnetization: 13.2598 μB (∫|ρ↑−ρ↓|, with the PAW one-centre terms)
E sigma→0 (E₀):  -101817.248089 eV

Our DFT code, spin-polarised r²SCAN+U with U in eV of V 4.93, polymorph S3, seeded moments: last state (some lines and columns)
Crystal: 44 atoms, lattice volume = 1178.077 Å³
Starting moments: Σ|m| = 7.06 μB on 9 of 44 sites
SCF iter   1: dr2=5.09e1  M=4.189 μB ∫|m|=11.866 μB
SCF iter   2: dr2=1.02e1  M=4.000 μB ∫|m|=8.849 μB
SCF iter  13: F=-101816.778609 eV  dr2=3.29e-2  M=4.000 μB ∫|m|=11.530 μB
SCF iter  24: F=-101817.258522 eV  dr2=5.32e-6  M=4.000 μB ∫|m|=13.281 μB
SCF converged after 24 iterations
Magnetization: 4.0000 μB (148.0000 up, 144.0000 down)
Absolute magnetization: 13.2575 μB (∫|ρ↑−ρ↓|, with the PAW one-centre terms)
E sigma→0 (E₀):  -101817.247974 eV

Our DFT code, spin-polarised r²SCAN+U with U in eV of V 4.92, polymorph S4, seeded moments: free atoms (some lines and columns)
Crystal: 22 atoms, lattice volume = 590.818 Å³
Starting moments: Σ|m| = 2.2 μB on 4 of 22 sites
SCF iter   1: F=-50884.214255 eV  dr2=2.99e1  M=2.069 μB ∫|m|=5.245 μB
SCF iter   2: F=-50901.607784 eV  dr2=9.58e0  M=2.000 μB ∫|m|=3.595 μB
SCF iter   7: F=-50908.147610 eV  dr2=2.64e-2  M=2.000 μB ∫|m|=5.427 μB
SCF iter  13: F=-50908.640192 eV  dr2=4.29e-7  M=2.000 μB ∫|m|=6.656 μB
SCF converged after 13 iterations
Magnetization: 2.0000 μB (74.0000 up, 72.0000 down)
Absolute magnetization: 6.6442 μB (∫|ρ↑−ρ↓|, with the PAW one-centre terms)
E sigma→0 (E₀):  -50908.637369 eV

Our DFT code, spin-polarised r²SCAN+U with U in eV of V 4.92, polymorph S4, seeded moments: nominal charges (some lines and columns)
Crystal: 22 atoms, lattice volume = 590.818 Å³
Starting moments: Σ|m| = 2.1 μB on 4 of 22 sites
SCF iter   1: dr2=5.74e0  M=2.000 μB ∫|m|=2.767 μB
SCF iter   2: dr2=2.79e0  M=2.000 μB ∫|m|=2.798 μB
SCF iter   9: dr2=3.00e-5  M=2.000 μB ∫|m|=3.087 μB
SCF iter  16: F=-50908.284242 eV  dr2=3.53e-6  M=2.000 μB ∫|m|=5.100 μB
SCF converged after 16 iterations
Magnetization: 2.0000 μB (74.0000 up, 72.0000 down)
Absolute magnetization: 5.0903 μB (∫|ρ↑−ρ↓|, with the PAW one-centre terms)
E sigma→0 (E₀):  -50908.284234 eV

Our DFT code, spin-polarised r²SCAN+U with U in eV of V 4.92, polymorph S4, seeded moments: last state (some lines and columns)
Crystal: 22 atoms, lattice volume = 590.818 Å³
Starting moments: Σ|m| = 3.48 μB on 4 of 22 sites
SCF iter   1: dr2=2.55e1  M=2.122 μB ∫|m|=5.885 μB
SCF iter   2: dr2=4.97e0  M=2.000 μB ∫|m|=4.429 μB
SCF iter  27: F=-50908.232790 eV  dr2=4.28e-2  M=2.000 μB ∫|m|=5.037 μB
SCF iter  53: F=-50908.283927 eV  dr2=1.99e-6  M=2.000 μB ∫|m|=5.074 μB
SCF converged after 53 iterations
Magnetization: 2.0000 μB (74.0000 up, 72.0000 down)
Absolute magnetization: 5.0641 μB (∫|ρ↑−ρ↓|, with the PAW one-centre terms)
E sigma→0 (E₀):  -50908.283926 eV

Our DFT code, spin-polarised r²SCAN+U with U in eV of V 4.95, polymorph S5, seeded moments: free atoms (some lines and columns)
Crystal: 22 atoms, lattice volume = 589.440 Å³
Starting moments: Σ|m| = 2.21 μB on 4 of 22 sites
SCF iter   1: F=-50884.446501 eV  dr2=2.96e1  M=2.062 μB ∫|m|=5.264 μB
SCF iter   2: F=-50901.628256 eV  dr2=9.48e0  M=2.000 μB ∫|m|=3.608 μB
SCF iter   7: F=-50908.109609 eV  dr2=2.80e-2  M=2.000 μB ∫|m|=5.459 μB
SCF iter  13: F=-50908.604892 eV  dr2=4.22e-6  M=2.000 μB ∫|m|=6.629 μB
SCF converged after 13 iterations
Magnetization: 2.0000 μB (74.0000 up, 72.0000 down)
Absolute magnetization: 6.6172 μB (∫|ρ↑−ρ↓|, with the PAW one-centre terms)
E sigma→0 (E₀):  -50908.598221 eV

Our DFT code, spin-polarised r²SCAN+U with U in eV of V 4.95, polymorph S5, seeded moments: nominal charges (some lines and columns)
Crystal: 22 atoms, lattice volume = 589.440 Å³
Starting moments: Σ|m| = 2.11 μB on 4 of 22 sites
SCF iter   1: dr2=5.70e0  M=2.000 μB ∫|m|=2.759 μB
SCF iter   2: dr2=2.79e0  M=2.000 μB ∫|m|=2.802 μB
SCF iter  12: F=-50908.204040 eV  dr2=1.73e-3  M=2.000 μB ∫|m|=4.877 μB
SCF iter  22: F=-50908.604899 eV  dr2=1.17e-6  M=2.000 μB ∫|m|=6.633 μB
SCF converged after 22 iterations
Magnetization: 2.0000 μB (74.0000 up, 72.0000 down)
Absolute magnetization: 6.6215 μB (∫|ρ↑−ρ↓|, with the PAW one-centre terms)
E sigma→0 (E₀):  -50908.598479 eV

Our DFT code, spin-polarised r²SCAN+U with U in eV of V 4.95, polymorph S5, seeded moments: last state (some lines and columns)
Crystal: 22 atoms, lattice volume = 589.440 Å³
Starting moments: Σ|m| = 3.49 μB on 4 of 22 sites
SCF iter   1: dr2=2.54e1  M=2.081 μB ∫|m|=5.976 μB
SCF iter   2: dr2=8.21e0  M=2.000 μB ∫|m|=4.060 μB
SCF iter  13: F=-50908.200175 eV  dr2=7.13e-4  M=2.000 μB ∫|m|=4.763 μB
SCF iter  25: F=-50908.604900 eV  dr2=5.72e-7  M=2.000 μB ∫|m|=6.633 μB
SCF converged after 25 iterations
Magnetization: 2.0000 μB (74.0000 up, 72.0000 down)
Absolute magnetization: 6.6216 μB (∫|ρ↑−ρ↓|, with the PAW one-centre terms)
E sigma→0 (E₀):  -50908.598472 eV

Our DFT code, spin-polarised r²SCAN+U with U in eV of V 4.65, polymorph S57, seeded moments: free atoms (some lines and columns)
Crystal: 22 atoms, lattice volume = 646.538 Å³
Starting moments: Σ|m| = 2 μB on 2 of 22 sites
SCF iter   1: F=-50885.253064 eV  dr2=3.01e1  M=2.000 μB ∫|m|=4.345 μB
SCF iter   2: F=-50903.358648 eV  dr2=7.17e0  M=2.000 μB ∫|m|=3.711 μB
SCF iter   9: F=-50908.441911 eV  dr2=2.66e-3  M=2.000 μB ∫|m|=5.595 μB
SCF iter  16: F=-50908.483184 eV  dr2=3.26e-6  M=2.000 μB ∫|m|=5.761 μB
SCF converged after 16 iterations
Magnetization: 2.0000 μB (74.0000 up, 72.0000 down)
Absolute magnetization: 5.7540 μB (∫|ρ↑−ρ↓|, with the PAW one-centre terms)
E sigma→0 (E₀):  -50908.477768 eV

Our DFT code, spin-polarised r²SCAN+U with U in eV of V 4.65, polymorph S57, seeded moments: nominal charges (some lines and columns)
Crystal: 22 atoms, lattice volume = 646.538 Å³
Starting moments: Σ|m| = 1.9 μB on 2 of 22 sites
SCF iter   1: dr2=7.34e0  M=2.000 μB ∫|m|=2.682 μB
SCF iter   2: dr2=2.88e0  M=2.000 μB ∫|m|=2.665 μB
SCF iter  12: F=-50908.466770 eV  dr2=1.55e-1  M=2.000 μB ∫|m|=3.255 μB
SCF iter  22: F=-50908.592138 eV  dr2=3.68e-6  M=2.000 μB ∫|m|=4.223 μB
SCF converged after 22 iterations
Magnetization: 2.0000 μB (74.0000 up, 72.0000 down)
Absolute magnetization: 4.2170 μB (∫|ρ↑−ρ↓|, with the PAW one-centre terms)
E sigma→0 (E₀):  -50908.592138 eV

Our DFT code, spin-polarised r²SCAN+U with U in eV of V 4.65, polymorph S57, seeded moments: last state (some lines and columns)
Crystal: 22 atoms, lattice volume = 646.538 Å³
Starting moments: Σ|m| = 2.9 μB on 2 of 22 sites
SCF iter   1: dr2=2.60e1  M=2.000 μB ∫|m|=4.631 μB
SCF iter   2: dr2=7.66e0  M=2.000 μB ∫|m|=3.536 μB
SCF iter  11: F=-50908.590078 eV  dr2=1.72e-5  M=2.000 μB ∫|m|=4.065 μB
SCF iter  20: F=-50908.592335 eV  dr2=2.63e-6  M=2.000 μB ∫|m|=4.217 μB
SCF converged after 20 iterations
Magnetization: 2.0000 μB (74.0000 up, 72.0000 down)
Absolute magnetization: 4.2104 μB (∫|ρ↑−ρ↓|, with the PAW one-centre terms)
E sigma→0 (E₀):  -50908.592335 eV

Our DFT code, spin-polarised r²SCAN+U with U in eV of V 4.65, polymorph S58, seeded moments: free atoms (some lines and columns)
Crystal: 33 atoms, lattice volume = 968.085 Å³
Starting moments: Σ|m| = 3 μB on 3 of 33 sites
SCF iter   1: F=-76328.706496 eV  dr2=4.41e1  M=3.000 μB ∫|m|=6.388 μB
SCF iter   2: F=-76359.249555 eV  dr2=6.27e0  M=3.000 μB ∫|m|=6.308 μB
SCF iter  16: F=-76362.848849 eV  dr2=1.42e-4  M=3.000 μB ∫|m|=6.425 μB
SCF iter  30: F=-76362.857826 eV  dr2=9.96e-6  M=3.000 μB ∫|m|=6.405 μB
SCF converged after 30 iterations
Magnetization: 3.0000 μB (111.0000 up, 108.0000 down)
Absolute magnetization: 6.3954 μB (∫|ρ↑−ρ↓|, with the PAW one-centre terms)
E sigma→0 (E₀):  -76362.857826 eV

Our DFT code, spin-polarised r²SCAN+U with U in eV of V 4.65, polymorph S58, seeded moments: nominal charges (some lines and columns)
Crystal: 33 atoms, lattice volume = 968.085 Å³
Starting moments: Σ|m| = 2.85 μB on 3 of 33 sites
SCF iter   1: dr2=1.08e1  M=3.000 μB ∫|m|=4.021 μB
SCF iter   2: dr2=4.30e0  M=3.000 μB ∫|m|=3.997 μB
SCF iter  11: F=-76362.717781 eV  dr2=8.10e-2  M=3.000 μB ∫|m|=4.520 μB
SCF iter  20: F=-76362.874254 eV  dr2=5.27e-6  M=3.000 μB ∫|m|=6.396 μB
SCF converged after 20 iterations
Magnetization: 3.0000 μB (111.0000 up, 108.0000 down)
Absolute magnetization: 6.3862 μB (∫|ρ↑−ρ↓|, with the PAW one-centre terms)
E sigma→0 (E₀):  -76362.874254 eV

Our DFT code, spin-polarised r²SCAN+U with U in eV of V 4.65, polymorph S58, seeded moments: last state (some lines and columns)
Crystal: 33 atoms, lattice volume = 968.085 Å³
Starting moments: Σ|m| = 4.38 μB on 3 of 33 sites
SCF iter   1: dr2=3.87e1  M=3.000 μB ∫|m|=6.958 μB
SCF iter   2: dr2=1.13e1  M=3.000 μB ∫|m|=5.336 μB
SCF iter   9: dr2=8.22e-4  M=3.000 μB ∫|m|=6.110 μB
SCF iter  17: F=-76362.874326 eV  dr2=3.27e-6  M=3.000 μB ∫|m|=6.389 μB
SCF converged after 17 iterations
Magnetization: 3.0000 μB (111.0000 up, 108.0000 down)
Absolute magnetization: 6.3792 μB (∫|ρ↑−ρ↓|, with the PAW one-centre terms)
E sigma→0 (E₀):  -76362.874326 eV

Our DFT code, spin-polarised r²SCAN+U with U in eV of V 4.93, polymorph S6, seeded moments: free atoms (some lines and columns)
Crystal: 44 atoms, lattice volume = 1178.497 Å³
Starting moments: Σ|m| = 4.4 μB on 8 of 44 sites
SCF iter   1: F=-101768.755038 eV  dr2=5.94e1  M=4.078 μB ∫|m|=10.491 μB
SCF iter   2: F=-101809.912833 eV  dr2=1.06e1  M=4.000 μB ∫|m|=8.123 μB
SCF iter   7: F=-101816.286187 eV  dr2=5.53e-2  M=4.000 μB ∫|m|=11.062 μB
SCF iter  12: F=-101817.257377 eV  dr2=1.04e-5  M=4.000 μB ∫|m|=13.282 μB
SCF converged after 12 iterations
Magnetization: 4.0000 μB (148.0000 up, 144.0000 down)
Absolute magnetization: 13.2590 μB (∫|ρ↑−ρ↓|, with the PAW one-centre terms)
E sigma→0 (E₀):  -101817.247535 eV

Our DFT code, spin-polarised r²SCAN+U with U in eV of V 4.93, polymorph S6, seeded moments: nominal charges (some lines and columns)
Crystal: 44 atoms, lattice volume = 1178.497 Å³
Starting moments: Σ|m| = 4.2 μB on 8 of 44 sites
SCF iter   1: dr2=1.16e1  M=4.000 μB ∫|m|=5.537 μB
SCF iter   2: dr2=5.63e0  M=4.000 μB ∫|m|=5.605 μB
SCF iter  12: F=-101816.458181 eV  dr2=8.64e-3  M=4.000 μB ∫|m|=9.670 μB
SCF iter  22: F=-101817.257386 eV  dr2=7.78e-7  M=4.000 μB ∫|m|=13.283 μB
SCF converged after 22 iterations
Magnetization: 4.0000 μB (148.0000 up, 144.0000 down)
Absolute magnetization: 13.2595 μB (∫|ρ↑−ρ↓|, with the PAW one-centre terms)
E sigma→0 (E₀):  -101817.247590 eV

Our DFT code, spin-polarised r²SCAN+U with U in eV of V 4.93, polymorph S6, seeded moments: last state (some lines and columns)
Crystal: 44 atoms, lattice volume = 1178.497 Å³
Starting moments: Σ|m| = 7 μB on 8 of 44 sites
SCF iter   1: dr2=5.16e1  M=4.211 μB ∫|m|=11.925 μB
SCF iter   2: dr2=1.03e1  M=4.000 μB ∫|m|=8.893 μB
SCF iter  11: F=-101788.993800 eV  dr2=2.90e1  M=4.173 μB ∫|m|=11.692 μB
SCF iter  20: F=-101817.257377 eV  dr2=9.84e-6  M=4.000 μB ∫|m|=13.282 μB
SCF converged after 20 iterations
Magnetization: 4.0000 μB (148.0000 up, 144.0000 down)
Absolute magnetization: 13.2588 μB (∫|ρ↑−ρ↓|, with the PAW one-centre terms)
E sigma→0 (E₀):  -101817.247554 eV

Our DFT code, spin-polarised r²SCAN+U with U in eV of V 4.66, polymorph S62, seeded moments: free atoms (some lines and columns)
Crystal: 22 atoms, lattice volume = 646.976 Å³
Starting moments: Σ|m| = 2 μB on 2 of 22 sites
SCF iter   1: F=-50885.475915 eV  dr2=2.98e1  M=2.000 μB ∫|m|=4.285 μB
SCF iter   2: F=-50906.198364 eV  dr2=4.08e0  M=2.000 μB ∫|m|=4.185 μB
SCF iter  17: F=-50908.543629 eV  dr2=3.31e-5  M=2.000 μB ∫|m|=4.280 μB
SCF iter  33: F=-50908.549205 eV  dr2=4.60e-6  M=2.000 μB ∫|m|=4.241 μB
SCF converged after 33 iterations
Magnetization: 2.0000 μB (74.0000 up, 72.0000 down)
Absolute magnetization: 4.2345 μB (∫|ρ↑−ρ↓|, with the PAW one-centre terms)
E sigma→0 (E₀):  -50908.549205 eV

Our DFT code, spin-polarised r²SCAN+U with U in eV of V 4.66, polymorph S62, seeded moments: nominal charges (some lines and columns)
Crystal: 22 atoms, lattice volume = 646.976 Å³
Starting moments: Σ|m| = 1.9 μB on 2 of 22 sites
SCF iter   1: dr2=7.30e0  M=2.000 μB ∫|m|=2.682 μB
SCF iter   2: dr2=2.90e0  M=2.000 μB ∫|m|=2.664 μB
SCF iter  13: F=-50908.517879 eV  dr2=1.06e-2  M=2.000 μB ∫|m|=3.477 μB
SCF iter  25: F=-50908.548741 eV  dr2=3.40e-6  M=2.000 μB ∫|m|=4.240 μB
SCF converged after 25 iterations
Magnetization: 2.0000 μB (74.0000 up, 72.0000 down)
Absolute magnetization: 4.2341 μB (∫|ρ↑−ρ↓|, with the PAW one-centre terms)
E sigma→0 (E₀):  -50908.548741 eV

Our DFT code, spin-polarised r²SCAN+U with U in eV of V 4.66, polymorph S62, seeded moments: last state (some lines and columns)
Crystal: 22 atoms, lattice volume = 646.976 Å³
Starting moments: Σ|m| = 2.92 μB on 2 of 22 sites
SCF iter   1: dr2=2.64e1  M=2.000 μB ∫|m|=4.696 μB
SCF iter   2: dr2=7.89e0  M=2.000 μB ∫|m|=3.551 μB
SCF iter  11: F=-50908.547305 eV  dr2=1.96e-5  M=2.000 μB ∫|m|=4.107 μB
SCF iter  21: F=-50908.549230 eV  dr2=8.75e-7  M=2.000 μB ∫|m|=4.253 μB
SCF converged after 21 iterations
Magnetization: 2.0000 μB (74.0000 up, 72.0000 down)
Absolute magnetization: 4.2466 μB (∫|ρ↑−ρ↓|, with the PAW one-centre terms)
E sigma→0 (E₀):  -50908.549230 eV

Our DFT code, spin-polarised r²SCAN+U with U in eV of V 4.66, polymorph S63, seeded moments: free atoms (some lines and columns)
Crystal: 44 atoms, lattice volume = 1291.569 Å³
Starting moments: Σ|m| = 4 μB on 4 of 44 sites
SCF iter   1: F=-101767.821219 eV  dr2=6.33e1  M=4.000 μB ∫|m|=8.757 μB
SCF iter   2: F=-101802.000122 eV  dr2=2.06e1  M=4.000 μB ∫|m|=7.407 μB
SCF iter  20: F=-101817.075349 eV  dr2=6.36e-4  M=4.000 μB ∫|m|=10.031 μB
SCF iter  38: F=-101817.082933 eV  dr2=5.35e-6  M=4.000 μB ∫|m|=10.069 μB
SCF converged after 38 iterations
Magnetization: 4.0000 μB (148.0000 up, 144.0000 down)
Absolute magnetization: 10.0561 μB (∫|ρ↑−ρ↓|, with the PAW one-centre terms)
E sigma→0 (E₀):  -101817.082263 eV

Our DFT code, spin-polarised r²SCAN+U with U in eV of V 4.66, polymorph S63, seeded moments: nominal charges (some lines and columns)
Crystal: 44 atoms, lattice volume = 1291.569 Å³
Starting moments: Σ|m| = 3.8 μB on 4 of 44 sites
SCF iter   1: dr2=1.54e1  M=4.000 μB ∫|m|=5.363 μB
SCF iter   2: dr2=5.97e0  M=4.000 μB ∫|m|=5.321 μB
SCF iter  12: F=-101816.788491 eV  dr2=2.95e-1  M=4.000 μB ∫|m|=5.943 μB
SCF iter  22: F=-101817.077169 eV  dr2=3.71e-6  M=4.000 μB ∫|m|=8.528 μB
SCF converged after 22 iterations
Magnetization: 4.0000 μB (148.0000 up, 144.0000 down)
Absolute magnetization: 8.5156 μB (∫|ρ↑−ρ↓|, with the PAW one-centre terms)
E sigma→0 (E₀):  -101817.077169 eV

Our DFT code, spin-polarised r²SCAN+U with U in eV of V 4.66, polymorph S63, seeded moments: last state (some lines and columns)
Crystal: 44 atoms, lattice volume = 1291.569 Å³
Starting moments: Σ|m| = 5.85 μB on 4 of 44 sites
SCF iter   1: dr2=6.81e1  M=4.740 μB ∫|m|=9.690 μB
SCF iter   2: dr2=1.13e1  M=4.000 μB ∫|m|=7.725 μB
SCF iter   9: dr2=1.75e-3  M=4.000 μB ∫|m|=8.223 μB
SCF iter  17: F=-101817.077231 eV  dr2=5.81e-6  M=4.000 μB ∫|m|=8.523 μB
SCF converged after 17 iterations
Magnetization: 4.0000 μB (148.0000 up, 144.0000 down)
Absolute magnetization: 8.5110 μB (∫|ρ↑−ρ↓|, with the PAW one-centre terms)
E sigma→0 (E₀):  -101817.077231 eV

Our DFT code, spin-polarised r²SCAN+U with U in eV of V 4.68, polymorph S65, seeded moments: free atoms (some lines and columns)
Crystal: 22 atoms, lattice volume = 645.619 Å³
Starting moments: Σ|m| = 2 μB on 2 of 22 sites
SCF iter   1: F=-50881.877615 eV  dr2=3.40e1  M=2.112 μB ∫|m|=4.496 μB
SCF iter   2: F=-50902.932554 eV  dr2=8.17e0  M=2.000 μB ∫|m|=3.733 μB
SCF iter  11: F=-50908.535168 eV  dr2=3.53e-3  M=2.000 μB ∫|m|=5.592 μB
SCF iter  20: F=-50908.571901 eV  dr2=4.79e-6  M=2.000 μB ∫|m|=5.761 μB
SCF converged after 20 iterations
Magnetization: 2.0000 μB (74.0000 up, 72.0000 down)
Absolute magnetization: 5.7542 μB (∫|ρ↑−ρ↓|, with the PAW one-centre terms)
E sigma→0 (E₀):  -50908.571901 eV

Our DFT code, spin-polarised r²SCAN+U with U in eV of V 4.68, polymorph S65, seeded moments: nominal charges (some lines and columns)
Crystal: 22 atoms, lattice volume = 645.619 Å³
Starting moments: Σ|m| = 1.9 μB on 2 of 22 sites
SCF iter   1: dr2=7.66e0  M=2.000 μB ∫|m|=2.681 μB
SCF iter   2: dr2=2.98e0  M=2.000 μB ∫|m|=2.668 μB
SCF iter  16: F=-50908.453251 eV  dr2=2.18e-2  M=2.000 μB ∫|m|=3.476 μB
SCF iter  30: F=-50908.490872 eV  dr2=4.30e-7  M=2.000 μB ∫|m|=4.257 μB
SCF converged after 30 iterations
Magnetization: 2.0000 μB (74.0000 up, 72.0000 down)
Absolute magnetization: 4.2508 μB (∫|ρ↑−ρ↓|, with the PAW one-centre terms)
E sigma→0 (E₀):  -50908.490872 eV

Our DFT code, spin-polarised r²SCAN+U with U in eV of V 4.68, polymorph S65, seeded moments: last state (some lines and columns)
Crystal: 22 atoms, lattice volume = 645.619 Å³
Starting moments: Σ|m| = 2.92 μB on 2 of 22 sites
SCF iter   1: dr2=4.68e1  M=2.968 μB ∫|m|=4.963 μB
SCF iter   2: dr2=1.43e1  M=2.000 μB ∫|m|=3.309 μB
SCF iter   9: dr2=7.65e-4  M=2.000 μB ∫|m|=4.104 μB
SCF iter  17: F=-50908.490870 eV  dr2=9.93e-7  M=2.000 μB ∫|m|=4.261 μB
SCF converged after 17 iterations
Magnetization: 2.0000 μB (74.0000 up, 72.0000 down)
Absolute magnetization: 4.2546 μB (∫|ρ↑−ρ↓|, with the PAW one-centre terms)
E sigma→0 (E₀):  -50908.490870 eV

Our DFT code, spin-polarised r²SCAN+U with U in eV of V 4.91, polymorph S7, seeded moments: free atoms (some lines and columns)
Crystal: 44 atoms, lattice volume = 1178.229 Å³
Starting moments: Σ|m| = 4.42 μB on 8 of 44 sites
SCF iter   1: F=-101768.284911 eV  dr2=6.00e1  M=4.094 μB ∫|m|=10.521 μB
SCF iter   2: F=-101810.001290 eV  dr2=1.06e1  M=4.000 μB ∫|m|=8.124 μB
SCF iter   8: F=-101815.952428 eV  dr2=1.41e0  M=4.000 μB ∫|m|=12.863 μB
SCF iter  14: F=-101817.312410 eV  dr2=8.31e-6  M=4.000 μB ∫|m|=13.265 μB
SCF converged after 14 iterations
Magnetization: 4.0000 μB (148.0000 up, 144.0000 down)
Absolute magnetization: 13.2421 μB (∫|ρ↑−ρ↓|, with the PAW one-centre terms)
E sigma→0 (E₀):  -101817.301593 eV

Our DFT code, spin-polarised r²SCAN+U with U in eV of V 4.91, polymorph S7, seeded moments: nominal charges (some lines and columns)
Crystal: 44 atoms, lattice volume = 1178.229 Å³
Starting moments: Σ|m| = 4.22 μB on 8 of 44 sites
SCF iter   1: dr2=1.15e1  M=4.000 μB ∫|m|=5.537 μB
SCF iter   2: dr2=5.60e0  M=4.000 μB ∫|m|=5.601 μB
SCF iter  10: F=-101816.263879 eV  dr2=1.93e-1  M=4.000 μB ∫|m|=8.227 μB
SCF iter  19: F=-101817.312400 eV  dr2=4.98e-6  M=4.000 μB ∫|m|=13.268 μB
SCF converged after 19 iterations
Magnetization: 4.0000 μB (148.0000 up, 144.0000 down)
Absolute magnetization: 13.2445 μB (∫|ρ↑−ρ↓|, with the PAW one-centre terms)
E sigma→0 (E₀):  -101817.301658 eV

Our DFT code, spin-polarised r²SCAN+U with U in eV of V 4.91, polymorph S7, seeded moments: last state (some lines and columns)
Crystal: 44 atoms, lattice volume = 1178.229 Å³
Starting moments: Σ|m| = 7.02 μB on 8 of 44 sites
SCF iter   1: dr2=5.25e1  M=4.191 μB ∫|m|=12.051 μB
SCF iter   2: dr2=1.03e1  M=4.000 μB ∫|m|=8.941 μB
SCF iter  10: F=-101816.626362 eV  dr2=1.06e-1  M=4.000 μB ∫|m|=10.521 μB
SCF iter  19: F=-101817.312412 eV  dr2=4.37e-6  M=4.000 μB ∫|m|=13.266 μB
SCF converged after 19 iterations
Magnetization: 4.0000 μB (148.0000 up, 144.0000 down)
Absolute magnetization: 13.2433 μB (∫|ρ↑−ρ↓|, with the PAW one-centre terms)
E sigma→0 (E₀):  -101817.301649 eV

Our DFT code, spin-polarised r²SCAN+U with U in eV of V 4.94, polymorph S8, seeded moments: free atoms (some lines and columns)
Crystal: 22 atoms, lattice volume = 589.110 Å³
Starting moments: Σ|m| = 2.2 μB on 4 of 22 sites
SCF iter   1: F=-50884.108771 eV  dr2=3.00e1  M=2.050 μB ∫|m|=5.267 μB
SCF iter   2: F=-50901.553981 eV  dr2=9.59e0  M=2.000 μB ∫|m|=3.606 μB
SCF iter   8: F=-50908.559782 eV  dr2=3.62e-2  M=2.000 μB ∫|m|=6.431 μB
SCF iter  14: F=-50908.604661 eV  dr2=3.45e-6  M=2.000 μB ∫|m|=6.629 μB
SCF converged after 14 iterations
Magnetization: 2.0000 μB (74.0000 up, 72.0000 down)
Absolute magnetization: 6.6175 μB (∫|ρ↑−ρ↓|, with the PAW one-centre terms)
E sigma→0 (E₀):  -50908.596913 eV

Our DFT code, spin-polarised r²SCAN+U with U in eV of V 4.94, polymorph S8, seeded moments: nominal charges (some lines and columns)
Crystal: 22 atoms, lattice volume = 589.110 Å³
Starting moments: Σ|m| = 2.1 μB on 4 of 22 sites
SCF iter   1: dr2=5.79e0  M=2.000 μB ∫|m|=2.768 μB
SCF iter   2: dr2=2.81e0  M=2.000 μB ∫|m|=2.802 μB
SCF iter  11: F=-50908.151406 eV  dr2=1.74e-2  M=2.000 μB ∫|m|=4.445 μB
SCF iter  21: F=-50908.604665 eV  dr2=1.72e-6  M=2.000 μB ∫|m|=6.630 μB
SCF converged after 21 iterations
Magnetization: 2.0000 μB (74.0000 up, 72.0000 down)
Absolute magnetization: 6.6185 μB (∫|ρ↑−ρ↓|, with the PAW one-centre terms)
E sigma→0 (E₀):  -50908.596956 eV

Our DFT code, spin-polarised r²SCAN+U with U in eV of V 4.94, polymorph S8, seeded moments: last state (some lines and columns)
Crystal: 22 atoms, lattice volume = 589.110 Å³
Starting moments: Σ|m| = 3.64 μB on 5 of 22 sites
SCF iter   1: dr2=2.70e1  M=2.112 μB ∫|m|=6.137 μB
SCF iter   2: dr2=5.24e0  M=2.000 μB ∫|m|=4.527 μB
SCF iter  11: F=-50908.191138 eV  dr2=1.52e-4  M=2.000 μB ∫|m|=4.845 μB
SCF iter  20: F=-50908.604666 eV  dr2=2.54e-6  M=2.000 μB ∫|m|=6.630 μB
SCF converged after 20 iterations
Magnetization: 2.0000 μB (74.0000 up, 72.0000 down)
Absolute magnetization: 6.6190 μB (∫|ρ↑−ρ↓|, with the PAW one-centre terms)
E sigma→0 (E₀):  -50908.596988 eV
